# A search for the full decomposition for F1-1: CsAl3HgH12

Its self-consistent runs, the preliminary ones and those for corrections included. Energies and band edges depend on the cutoff and k-points, and different programs and functionals share no zero
| Program | Functional | Cutoff (eV) | Cell | Å³/atom | k-points | Energy (eV) | Pressure (GPa) | Largest force (eV/Å) |
| --- | --- | --- | --- | --- | --- | --- | --- | --- |
| VASP | r2scan+rvv10 (spin) | 500 | H2 | 11.780 | 30 | −6.81535 |  | 0.0908 |
| VASP | r2scan+rvv10 | 600 | H2 | 12.342 | 18 | −6.82594 | −0.005 | 0.0026 |
| VASP | r2scan+rvv10 | 600 | H2 | 92.855 | 18 | −6.81724 | 0.263 | 0.1969 |
| VASP | r2scan+rvv10 | 600 | H2 | 10.132 | 6 | −6.82784 | −0.079 | 0.0261 |
| VASP | r2scan+rvv10 | 600 | H2 | 13.816 | 22 | −6.82545 | −0.001 | 0.0009 |
| VASP | r2scan+rvv10 | 600 | H2 | 12.010 | 18 | −6.82565 | −0.008 | 0.0040 |
| VASP | r2scan+rvv10 | 600 | H2 | 12.010 | 75 | −6.82583 | −0.173 | 0.0041 |
| VASP | r2scan+rvv10 (spin) | 500 | Al2H6 | 8.595 | 13 | −34.39254 |  | 0.0650 |
| VASP | r2scan+rvv10 | 600 | Al2H6 | 8.174 | 13 | −34.44717 | 0.029 | 0.0053 |
| VASP | r2scan+rvv10 | 600 | Al2H6 | 8.174 | 44 | −34.44809 | −0.131 | 0.0048 |
| VASP | r2scan+rvv10 (spin) | 500 | Cs3Hg33 | 29.489 | 2 | −1689.34944 |  | 0.1146 |
| VASP | r2scan+rvv10 | 600 | Cs3Hg33 | 28.183 | 4 | −1689.93696 | −0.066 | 0.0056 |
| VASP | r2scan+rvv10 (spin) | 500 | Cs3Hg33 | 28.183 | 6 | −1689.70098 |  | 0.0107 |
| VASP | r2scan+rvv10 | 500 | Cs3Hg33 | 28.183 | 6 | −1689.70096 |  | 0.0126 |
| VASP | r2scan+rvv10 | 600 | Cs3Hg33 | 28.183 | 8 | −1689.99333 | −0.075 | 0.0148 |
| VASP | r2scan+rvv10 (spin) | 500 | Cs2Al2H8 | 18.777 | 8 | −96.74796 |  | 0.0434 |
| VASP | r2scan+rvv10 | 600 | Cs2Al2H8 | 18.314 | 5 | −96.77578 | 0.009 | 0.0005 |
| VASP | r2scan+rvv10 | 600 | Cs2Al2H8 | 18.314 | 20 | −96.78019 | −0.051 | 0.0012 |
| VASP | r2scan+rvv10 (spin) | 500 | Cs4Al6 | 34.127 | 5 | −145.42719 |  | 0.3294 |
| VASP | r2scan+rvv10 | 600 | Cs4Al6 | 33.838 | 8 | −145.42115 | −0.007 | 0.0131 |
| VASP | r2scan+rvv10 | 600 | Cs4Al6 | 33.838 | 20 | −145.46345 | 0.047 | 0.0749 |
| VASP | r2scan+rvv10 (spin) | 500 | Cs4Hg6 | 42.837 | 6 | −399.73197 |  | 0.1522 |
| VASP | r2scan+rvv10 | 600 | Cs4Hg6 | 40.358 | 9 | −399.80459 | 0.012 | 0.0103 |
| VASP | r2scan+rvv10 (spin) | 500 | Cs4Hg6 | 40.358 | 21 | −399.73989 |  | 0.0417 |
| VASP | r2scan+rvv10 | 500 | Cs4Hg6 | 40.358 | 21 | −399.73989 |  | 0.0421 |
| VASP | r2scan+rvv10 | 600 | Cs4Hg6 | 40.358 | 41 | −399.78299 | 0.048 | 0.0508 |
| VASP | r2scan+rvv10 (spin) | 500 | Cs4Hg4 | 46.934 | 10 | −301.66635 |  | 0.0862 |
| VASP | r2scan+rvv10 | 600 | Cs4Hg4 | 45.639 | 14 | −301.70743 | −0.001 | 0.0071 |
| VASP | r2scan+rvv10 (spin) | 500 | Cs4Hg4 | 45.639 | 50 | −301.69222 |  | 0.0341 |
| VASP | r2scan+rvv10 | 500 | Cs4Hg4 | 45.639 | 50 | −301.69222 |  | 0.0335 |
| VASP | r2scan+rvv10 | 600 | Cs4Hg4 | 45.639 | 76 | −301.72004 | 0.024 | 0.0242 |
